# Local structure and the atoms' vibrations: Sn2B2OF8, polymorph S2

The nominal charges in Sn2B2OF8 are Sn +2, B +3, O -2 and F -1.

Local structure and the atoms' vibrations of polymorph S2: near contacts, from the learned potential's harmonic phonons
| Pair | Contacts in the primitive cell | Mean length (Å) | Static variance (Å²) | Thermal σ² at 20 K (Å²) | At 300 K | Range of lengths (Å) | Range of σ² at 300 K |
| --- | --- | --- | --- | --- | --- | --- | --- |
| B–O | 4 | 1.450 | 0.0000 | 0.0026 | 0.0028 | 1.450 to 1.451 | 0.0028 to 0.0028 |
| B–F | 12 | 1.404 | 0.0003 | 0.0025 | 0.0027 | 1.377 to 1.431 | 0.0023 to 0.0030 |
| Sn–O | 2 | 2.234 | 0.0000 | 0.0030 | 0.0063 | 2.234 to 2.234 | 0.0063 to 0.0063 |
| Sn–F | 8 | 2.125 | 0.0000 | 0.0030 | 0.0049 | 2.119 to 2.131 | 0.0047 to 0.0051 |

The atoms' vibrations in S2, where β is the reduced partition function ratio for a nominal isotope one unit heavier than the element's mean mass
| Element | Kinetic energy at 300 K (meV) | Mean force constant (N/m) | 1000 ln β per mass unit at 300 K | At 600 K |
| --- | --- | --- | --- | --- |
| B | 89.16 | 588 | 165.03 | 50.99 |
| O | 65.89 | 433 | 61.69 | 18.10 |
| F | 49.49 | 187 | 20.71 | 5.75 |
| Sn | 40.28 | 147 | 0.48 | 0.12 |

Limits and warnings
The motion is harmonic, so the peaks are symmetric. These values have no error bar of their own.
With the force constants interpolated between the supercell's own wave vectors, S2 has imaginary modes down to 0.36i THz, which are left out of any sum that meets them. At q = (−1/10, 0, −1/10) in the conventional cell's reciprocal axes, interpolation gives 0.36i THz, and a supercell that holds that wave vector gives 0.28 THz. So that mode is an artefact of the interpolation. False softness tends to overstate the atoms' thermal motion, and makes other values that hang on the lowest modes less sure.
In S2 51% of the rms force at 600 K isn't harmonic, so its values at that temperature and above are rough.
For F in S2 40% of the rms force isn't harmonic at 300 K, so that element's motion is rough from there.
No separate long-range electric term is added to the phonons, so the splitting of longitudinal from transverse optical modes is missing at Γ and rough near it.
Neutrons are strongly absorbed by natural B, and that absorption is left out.

Wall time and hardware
The phonons, the pair distributions and the neutron spectra together, in the learned potential, for S2 (26 atoms in the cell): 40 s on one H100 and 20 CPU cores, both shared with up to five other calculations.
